# The removal of an element for S43: K2CrPdO5

Its self-consistent runs, the preliminary ones and those for corrections included. Energies and band edges depend on the cutoff and k-points, and different programs and functionals share no zero
| Program | Functional | Cutoff (eV) | Cell | Å³/atom | k-points | Energy (eV) | Pressure (GPa) | Largest force (eV/Å) |
| --- | --- | --- | --- | --- | --- | --- | --- | --- |
| VASP | r2scan+rvv10 (spin) | 500 | Pd4Cr4O20 | 18.203 | 6 | −293.19235 |  | 1.2911 |
| VASP | r2scan+rvv10 (spin) | 600 | Pd4Cr4O20 | 12.995 | 10 | −294.42736 | −0.024 | 0.1034 |
| VASP | r2scan+rvv10 (spin) | 600 | Pd4Cr4O20 | 12.997 | 12 | −294.42883 | 0.003 | 0.0118 |
| VASP | r2scan+rvv10 (spin) | 600 | Pd4Cr4O20 | 12.997 | 26 | −294.42834 | 0.027 | 0.0098 |
| VASP | r2scan+rvv10 (spin) | 500 | Pd4Cr4O20 | 19.333 | 5 | −287.53071 |  | 1.7225 |
| VASP | r2scan+rvv10 (spin) | 600 | Pd4Cr4O20 | 12.745 | 8 | −292.59469 | 0.153 | 0.0670 |
| VASP | r2scan+rvv10 (spin) | 600 | Pd4Cr4O20 | 12.768 | 12 | −292.59697 | −0.042 | 0.0217 |
| VASP | r2scan+rvv10 (spin) | 600 | Pd4Cr4O20 | 12.768 | 26 | −292.59681 | 0.032 | 0.0214 |
| VASP | r2scan+rvv10 (spin) | 600 | Pd4Cr4O20 | 12.765 | 13 | −292.59667 | −0.003 | 0.0036 |
| VASP | r2scan+rvv10 | 500 | Pd4Cr4O20 | 12.997 | 12 | −293.23484 |  | 0.9924 |
| VASP | r2scan+rvv10 (spin) | 500 | Pd4Cr4O20 | 12.997 | 12 | −294.30860 |  | 0.0356 |
| VASP | r2scan+rvv10 (spin) | 500 | Pd4Cr4O20 | 12.997 | 12 | −294.30835 |  | 0.0365 |
| VASP | r2scan+rvv10 (spin) | 600 | Pd4Cr4O20 | 13.003 | 22 | −294.42860 | 0.016 | 0.0077 |
| VASP | r2scan+rvv10 (spin) | 600 | Pd4Cr4O20 | 12.997 | 22 | −294.42844 | 0.042 | 0.0048 |
| VASP | r2scan+rvv10 | 500 | Pd4Cr4O20 | 12.765 | 12 | −291.25625 |  | 1.6183 |
| VASP | r2scan+rvv10 (spin) | 500 | Pd4Cr4O20 | 12.765 | 12 | −292.48738 |  | 0.0379 |
| VASP | r2scan+rvv10 (spin) | 500 | Pd4Cr4O20 | 12.765 | 12 | −292.33415 |  | 0.3474 |
| VASP | r2scan+rvv10 (spin) | 500 | Pd4Cr4O20 | 12.765 | 12 | −292.49311 |  | 0.0673 |
| VASP | r2scan+rvv10 (spin) | 500 | Pd4Cr4O20 | 14.568 | 13 | −289.46789 |  | 3.1170 |
| VASP | r2scan+rvv10 (spin) | 500 | Pd4Cr4O20 | 14.568 | 13 | −289.27151 |  | 3.1130 |
| VASP | r2scan+rvv10 (spin) | 500 | Pd4Cr4O20 | 14.568 | 13 | −289.46789 |  | 3.1172 |
| VASP | r2scan+rvv10 (spin) | 500 | Pd4Cr4O20 | 14.568 | 13 | −289.46790 |  | 3.1163 |
| VASP | r2scan+rvv10 (spin) | 500 | Pd4Cr4O20 | 14.568 | 13 | −289.30135 |  | 3.1623 |
| VASP | r2scan+rvv10 (spin) | 600 | Pd4Cr4O20 | 12.757 | 21 | −292.59689 | 0.059 | 0.0042 |
| VASP | r2scan+rvv10 | 600 | Pd4Cr4O20 | 12.586 | 13 | −292.52970 | −0.043 | 0.0199 |
| VASP | r2scan+rvv10 | 600 | Pd4Cr4O20 | 12.568 | 12 | −292.52955 | −0.002 | 0.0019 |
| VASP | r2scan+rvv10 | 600 | Pd4Cr4O20 | 12.574 | 22 | −292.53052 | 0.015 | 0.0073 |
| VASP | r2scan+rvv10 (spin) | 600 | Pd4Cr4O20 | 12.757 | 21 | −292.60357 | 0.029 | 0.0068 |
| VASP | r2scan+rvv10 (spin) | 500 | Pd4Cr4O20 | 19.333 | 10 | −287.44657 |  | 1.7427 |
| VASP | r2scan+rvv10 (spin) | 500 | Pd4Cr4O20 | 19.333 | 10 | −287.38642 |  | 1.7224 |
| VASP | r2scan+rvv10 (spin) | 500 | Pd4Cr4O20 | 19.333 | 10 | −287.53173 |  | 1.7242 |
| VASP | r2scan+rvv10 (spin) | 500 | Pd4Cr4O20 | 19.333 | 10 | −287.42027 |  | 1.6945 |
| VASP | r2scan+rvv10 (spin) | 500 | O8 | 12.975 | 12 | −45.84282 |  | 0.6843 |
| VASP | r2scan+rvv10 (spin) | 600 | O8 | 16.454 | 12 | −46.56325 | 0.070 | 0.0352 |
| VASP | r2scan+rvv10 (spin) | 600 | O8 | 16.393 | 9 | −46.56359 | 0.007 | 0.0042 |
| VASP | r2scan+rvv10 | 500 | O8 | 16.393 | 9 | −40.87265 |  | 0.2181 |
| VASP | r2scan+rvv10 (spin) | 500 | O8 | 16.393 | 9 | −46.54343 |  | 0.1065 |
| VASP | r2scan+rvv10 (spin) | 500 | O8 | 16.393 | 9 | −46.54144 |  | 0.0978 |
| VASP | r2scan+rvv10 (spin) | 500 | O16 | 16.393 | 9 | −93.06973 |  | 0.0946 |
| VASP | r2scan+rvv10 (spin) | 500 | O16 | 16.393 | 10 | −93.08538 |  | 0.0902 |
| VASP | r2scan+rvv10 (spin) | 600 | O8 | 16.393 | 26 | −46.56325 | −0.108 | 0.0045 |
| VASP | r2scan+rvv10 (spin) | 500 | O8 | 12.975 | 24 | −45.84319 |  | 0.6848 |
| VASP | r2scan+rvv10 (spin) | 500 | O8 | 12.975 | 24 | −46.15198 |  | 0.6853 |
| VASP | r2scan+rvv10 (spin) | 500 | O16 | 12.975 | 22 | −92.15458 |  | 0.7489 |
| VASP | r2scan+rvv10 (spin) | 500 | Cr2O4 | 9.446 | 15 | −69.44684 |  | 0.5802 |
| VASP | r2scan+rvv10 (spin) | 600 | Cr2O4 | 9.347 | 24 | −69.55404 | 0.159 | 0.0104 |
| VASP | r2scan+rvv10 | 500 | Cr2O4 | 9.347 | 36 | −67.06453 |  | 0.4733 |
| VASP | r2scan+rvv10 (spin) | 500 | Cr2O4 | 9.347 | 36 | −69.50842 |  | 0.0402 |
| VASP | r2scan+rvv10 (spin) | 500 | Cr2O4 | 9.347 | 36 | −69.07031 |  | 0.0189 |
| VASP | r2scan+rvv10 (spin) | 500 | Cr4O8 | 9.347 | 27 | −138.33828 |  | 0.5509 |
| VASP | r2scan+rvv10 (spin) | 500 | Cr2O4 | 9.347 | 36 | −69.50250 |  | 0.0164 |
| VASP | r2scan+rvv10 (spin) | 500 | Cr4O8 | 9.347 | 28 | −138.38355 |  | 0.1858 |
| VASP | r2scan+rvv10 (spin) | 500 | Cr4O8 | 9.347 | 20 | −138.32255 |  | 0.5496 |
| VASP | r2scan+rvv10 (spin) | 500 | Cr2O4 | 10.667 | 33 | −68.79815 |  | 0.2760 |
| VASP | r2scan+rvv10 (spin) | 500 | Cr2O4 | 10.667 | 33 | −68.33418 |  | 0.6252 |
| VASP | r2scan+rvv10 (spin) | 500 | Cr4O8 | 10.667 | 18 | −136.88034 |  | 0.5671 |
| VASP | r2scan+rvv10 (spin) | 600 | Cr4O8 | 9.329 | 15 | −138.52762 | 0.013 | 0.0085 |
| VASP | r2scan+rvv10 (spin) | 600 | Cr2O4 | 9.347 | 90 | −69.55144 | 0.165 | 0.0389 |
| VASP | r2scan+rvv10 (spin) | 600 | Cr4O8 | 9.329 | 50 | −138.52613 | 0.019 | 0.0126 |
| VASP | r2scan+rvv10 (spin) | 500 | Pd2O4 | 10.492 | 20 | −68.25024 |  | 0.1609 |
| VASP | r2scan+rvv10 | 600 | Pd2O4 | 10.357 | 20 | −68.28384 | −0.029 | 0.0085 |
| VASP | r2scan+rvv10 | 600 | Pd2O4 | 10.357 | 84 | −68.28315 | −0.102 | 0.0099 |
| VASP | r2scan+rvv10 | 600 | Pd2O4 | 10.357 | 63 | −68.28325 | −0.104 | 0.0103 |
| VASP | r2scan+rvv10 (spin) | 600 | Pd4Cr4O20 | 12.757 | 21 | −292.60357 | −0.030 | 0.0075 |
